# Powder patterns and thermal motion: Fe5Pd4O2F14, polymorph S4

DFT here is VASP in r²SCAN+rVV10.

The nominal charges in Fe5Pd4O2F14 are Fe +2, Pd +2, O -2 and F -1.

Conventional cell of polymorph S4 at 300 K, from DFT's static cell and the learned potential's expansion by zero-point and thermal motion together
| Space group | a (Å) | b | c | α (°) | β | γ |
| --- | --- | --- | --- | --- | --- | --- |
| P-1 | 5.355 | 5.355 | 28.248 | 85.8 | 85.6 | 64.3 |

Its highest X-ray peaks from 2θ = 3.1° to 70°, simulated for a wavelength of 1.5406 Å and lines 0.12° wide, each given by the reflection that adds the most at its top
| h k l | d (Å) | 2θ (°) | Peak's height (highest = 100) |
| --- | --- | --- | --- |
| 0 0 2 | 14.068 | 6.28 | 100 |
| 0 0 4 | 7.034 | 12.57 | 32 |
| 0 0 6 | 4.689 | 18.91 | 20 |
| 0 1 4 | 4.064 | 21.85 | 16 |
| 0 0 8 | 3.517 | 25.30 | 14 |
| 2 2 0 | 2.258 | 39.90 | 9 |

Mean square displacements in S4 at 300 K, in the learned potential (Å²)
| O | F | Fe | Pd |
| --- | --- | --- | --- |
| 0.0090 | 0.0161 | 0.0072 | 0.0073 |

Limits and warnings
Texture, absorption, anomalous scattering and diffuse scattering are left out.
The peaks' angles have no error bar, since the learned potential's relaxed structure is too far from DFT's for their lines to be compared.
The neutron pattern is the nuclei's alone, with no magnetic lines.
For these phonons DFT's structure of S4 was relaxed afresh in the learned potential, which changed it by −0.3% in volume and up to 0.84 Å in an atom's place. Only the thermal motion and expansion come from the result, which can differ from the search's structure too.
No separate long-range electric term is added to the phonons, so the splitting of longitudinal from transverse optical modes is missing at Γ and rough near it.
Fluorescence from Fe would raise the background at this wavelength (copper Kα₁).


Relaxed in the learned potential, S4 has the same structure as S1 and S3, with no atom over 0.01 Å from its counterpart. So the
  thermal motion and expansion here are that one structure's, and can't tell those polymorphs apart.